# Thermodynamic integration for S2: LiAgH2O2

Its self-consistent runs, the preliminary ones and those for corrections included. Energies and band edges depend on the cutoff and k-points, and different programs and functionals share no zero
| Program | Functional | Cutoff (eV) | Cell | Å³/atom | k-points | Energy (eV) | Pressure (GPa) | Largest force (eV/Å) |
| --- | --- | --- | --- | --- | --- | --- | --- | --- |
| VASP | r2scan+rvv10 | 600 | Li4Ag4O8H8 | 9.223 | 18 | −192.62027 | −0.248 | 0.0420 |
| VASP | r2scan+rvv10 | 600 | Li8Ag8O16H16 | 12.369 | 6 | −368.62728 | −0.619 | 7.4261 |
| VASP | r2scan+rvv10 | 600 | Li8Ag8O16H16 | 11.937 | 6 | −367.99094 | −3.338 | 3.8457 |
| VASP | r2scan+rvv10 | 600 | Li8Ag8O16H16 | 12.825 | 6 | −367.30168 | −2.904 | 6.7172 |
| VASP | r2scan+rvv10 | 600 | Li8Ag8O16H16 | 9.677 | 6 | −382.45772 | −1.947 | 2.3475 |
| VASP | r2scan+rvv10 | 600 | Li8Ag8O16H16 | 12.946 | 6 | −360.38220 | −3.277 | 5.8465 |
| VASP | r2scan+rvv10 | 600 | Li8Ag8O16H16 | 13.525 | 6 | −361.19220 | −3.770 | 7.5513 |
| VASP | r2scan+rvv10 | 600 | Li8Ag8O16H16 | 11.515 | 6 | −370.80460 | −4.716 | 5.6167 |
| VASP | r2scan+rvv10 | 600 | Li8Ag8O16H16 | 10.100 | 6 | −377.38473 | 0.973 | 4.4776 |
| VASP | r2scan+rvv10 | 600 | Li8Ag8O16H16 | 13.803 | 6 | −362.62026 | −2.597 | 8.3163 |
| VASP | r2scan+rvv10 | 600 | Li8Ag8O16H16 | 10.221 | 6 | −378.66758 | −0.445 | 5.5992 |
| VASP | r2scan+rvv10 | 600 | Li8Ag8O16H16 | 9.948 | 6 | −382.07570 | −2.638 | 2.2232 |
| VASP | r2scan+rvv10 | 600 | Li8Ag8O16H16 | 10.015 | 6 | −380.84541 | −1.597 | 3.8278 |
| VASP | r2scan+rvv10 | 600 | Li8Ag8O16H16 | 11.905 | 6 | −364.89538 | −0.967 | 5.3659 |
